# HSE06 under pressure for S5: BeCr2Pt2F12

Its self-consistent runs, the preliminary ones and those for corrections included. Energies and band edges depend on the cutoff and k-points, and different programs and functionals share no zero. A gap that is reported also takes in k-points off these meshes
| Program | Functional | Cutoff (eV) | Cell | Å³/atom | k-points | Energy (eV) | Band edges on its mesh (eV) | Pressure (GPa) | Largest force (eV/Å) |
| --- | --- | --- | --- | --- | --- | --- | --- | --- | --- |
| Our DFT code | r2scan+rvv10 (spin) | 500 | Be2Pt4Cr4F24 | 12.212 | 61 | −83288.09311 | 5.8568 7.8260 | −0.208 | 0.0013 |
| Our DFT code | r2scan+rvv10 (spin) | 500 | Be2Pt4Cr4F24 | 12.334 | 61 | −83288.08185 | 5.7221 7.6773 | −0.712 | 0.0013 |
| Our DFT code | r2scan+rvv10 (spin) | 500 | Be2Pt4Cr4F24 | 12.334 | 61 | −83288.05525 | 5.7061 7.6475 | −0.973 | 0.0009 |
| Our DFT code | r2scan+rvv10 (spin) | 500 | Be2Pt4Cr4F24 | 12.334 | 61 | −83288.07635 | 5.7202 7.6513 | −0.865 | 0.0008 |
| Our DFT code | r2scan+rvv10 (spin) | 500 | Be2Pt4Cr4F24 | 12.212 | 61 | −83288.08583 | 5.8567 7.8252 | −0.205 | 0.0014 |
| Our DFT code | r2scan+rvv10 (spin) | 500 | Be2Pt4Cr4F24 | 12.212 | 61 | −83288.08568 | 5.8509 7.8138 | −0.256 | 0.0004 |
| Our DFT code | r2scan+rvv10 (spin) | 500 | Be2Pt4Cr4F24 | 12.212 | 61 | −83288.08594 | 5.8618 7.8255 | −0.210 | 0.0009 |
| Our DFT code | r2scan+rvv10 (spin) | 500 | Be2Pt4Cr4F24 | 11.970 | 61 | −83288.06838 | 6.1392 8.1497 | 1.095 | 0.0017 |
| Our DFT code | r2scan+rvv10 (spin) | 500 | Be2Pt4Cr4F24 | 12.458 | 61 | −83288.05393 | 5.5807 7.5070 | −1.375 | 0.0008 |
| Our DFT code | hse06 (spin) | 500 | Be2Pt4Cr4F24 | 12.212 | 10 | −83200.42011 | 5.1266 8.6094 |  |  |
| Our DFT code | r2scan+rvv10 (spin) | 500 | Be2Pt4Cr4F24 | 11.970 | 61 | −83288.06838 | 6.1393 8.1498 |  |  |
| Our DFT code | r2scan+rvv10 (spin) | 500 | Be2Pt4Cr4F24 | 12.212 | 61 | −83288.09311 | 5.8568 7.8261 |  |  |
| Our DFT code | r2scan+rvv10 (spin) | 500 | Be2Pt4Cr4F24 | 12.458 | 61 | −83288.05393 | 5.5808 7.5071 |  |  |
| Our DFT code | hse06 (spin) | 500 | Be2Pt4Cr4F24 | 11.970 | 10 | −83200.23667 | 5.4082 8.9399 |  |  |
| Our DFT code | hse06 (spin) | 500 | Be2Pt4Cr4F24 | 12.212 | 10 | −83200.42926 | 5.1256 8.6089 |  |  |
| Our DFT code | hse06 (spin) | 500 | Be2Pt4Cr4F24 | 12.458 | 10 | −83200.55697 | 4.8493 8.2830 |  |  |
